# Core levels in the ground state: GeRh8Au3, polymorph S1

GeRh8Au3 is treated as an alloy, with no charges.

A core electron's binding energy has two parts: the depth of its level in the ground state, and the energy that the other electrons gain as they screen the hole. Only the first is calculated here. The second differs between sites and between crystals, by as much or more, so these aren't the shifts that a spectrum would show. The levels are from r²SCAN, at a cutoff of 500 eV, on the learned potential's structure, since its relaxation in r²SCAN+rVV10 didn't finish, and are repeated in LAK, a meta-GGA of another design, for an error bar.

No hole is made. The ground state of this crystal's supercell of 192 atoms didn't settle.

Ordering of polymorph S1: S1, I4mm, 48 atoms, standing for orderings with 100% of the polymorph's weight at 300 K. Taken as metals: GeRh8Au3, Rh, GeRh2, Au.

For reference, Rh, GeRh2 and Au are relaxed in r²SCAN+rVV10 and put through the same calculation. They made up the lowest mixture of competing phases at 0 K in the learned potential of the structure search. DFT may favour another mixture, so a sample that split could hold other phases, with other spectra.

## GeRh8Au3, polymorph S1

Within 0.02 Å its space group is I4mm, and its cell of 48 atoms has these vectors in Å, which fix x, y and z: a₁ = (0.0000, -3.8489, 0.0000); a₂ = (-3.8489, 0.0000, 0.0000); a₃ = (1.9245, -1.9245, -47.0895). Each atom's number in VASP's tables for this cell (a supercell has its own), its site and its fractional coordinates are:

```
  1 Ge1   0.90349 0.09651 0.19302
  2 Ge2   0.86618 0.13382 0.26764
  3 Ge3   0.28743 0.71258 0.42515
  4 Ge4   0.32591 0.67410 0.34819
  5 Rh1   0.34624 0.15376 0.30752
  6 Rh2   0.40667 0.59333 0.18667
  7 Rh3   0.56818 0.93182 0.86364
  8 Rh4   0.38542 0.11458 0.22917
  9 Rh5   0.82685 0.17315 0.34631
 10 Rh6   0.60763 0.89237 0.78474
 11 Rh7   0.16747 0.83254 0.66507
 12 Rh8   0.72731 0.77269 0.54539
 13 Rh9   0.12760 0.87240 0.74481
 14 Rh10  0.68738 0.81262 0.62524
 15 Rh11  0.24721 0.75280 0.50559
 16 Rh12  0.80693 0.69308 0.38615
 17 Rh13  0.64752 0.85248 0.70496
 18 Rh14  0.20729 0.79271 0.58542
 19 Rh15  0.76712 0.73288 0.46577
 20 Rh16  0.08761 0.91240 0.82479
 21 Rh1   0.84624 0.65376 0.30752
 22 Rh17  0.36568 0.63432 0.26865
 23 Rh3   0.06818 0.43182 0.86364
 24 Rh4   0.88542 0.61458 0.22917
 25 Rh6   0.10763 0.39237 0.78474
 26 Rh18  0.66743 0.33257 0.66514
 27 Rh8   0.22731 0.27269 0.54539
 28 Rh19  0.78684 0.21316 0.42632
 29 Rh20  0.62760 0.37240 0.74480
 30 Rh10  0.18738 0.31262 0.62524
 31 Rh21  0.74711 0.25289 0.50578
 32 Rh12  0.30693 0.19307 0.38615
 33 Rh13  0.14752 0.35248 0.70496
 34 Rh22  0.70737 0.29263 0.58527
 35 Rh15  0.26712 0.23288 0.46577
 36 Rh23  0.58759 0.41241 0.82482
 37 Au1   0.47562 0.02438 0.04876
 38 Au2   0.04608 0.95392 0.90784
 39 Au3   0.99923 0.00077 0.00155
 40 Au4   0.95262 0.04738 0.09477
 41 Au5   0.52259 0.97742 0.95483
 42 Au6   0.42857 0.07143 0.14287
 43 Au1   0.97562 0.52438 0.04876
 44 Au7   0.54607 0.45394 0.90787
 45 Au6   0.92857 0.57144 0.14287
 46 Au8   0.49900 0.50100 0.00200
 47 Au9   0.45151 0.54849 0.09698
 48 Au5   0.02259 0.47741 0.95483
```

| Site | Atoms in the cell | Neighbours (within 1.2 times either atom's nearest, as they are or scaled by covalent radii, with no atom but hydrogen between; a cation among anions lists only those) |
| --- | --- | --- |
| Ge1 | 1 | 8 Rh at 2.57–2.74 Å; 4 Au at 3.05 Å |
| Ge2 | 1 | 12 Rh at 2.64–2.72 Å |
| Ge3 | 1 | 12 Rh at 2.66–2.72 Å |
| Ge4 | 1 | 12 Rh at 2.63–2.72 Å |
| Rh1 | 2 | 8 Rh at 2.65–2.72 Å; 4 Ge at 2.69–2.72 Å |
| Rh2 | 1 | 4 Ge at 2.74 Å; 4 Rh at 2.78 Å; 4 Au at 2.82 Å |
| Rh3 | 2 | 8 Rh at 2.65–2.72 Å; 4 Au at 2.83 Å |
| Rh4 | 2 | 4 Ge at 2.57–2.64 Å; 8 Rh at 2.68–2.78 Å |
| Rh5 | 1 | 8 Rh at 2.65–2.69 Å; 4 Ge at 2.72 Å |
| Rh6 | 2 | 12 Rh at 2.69–2.72 Å |
| Rh7 | 1 | 12 Rh at 2.69–2.72 Å |
| Rh8 | 2 | 12 Rh at 2.68–2.72 Å |
| Rh9 | 1 | 12 Rh at 2.69–2.72 Å |
| Rh10 | 2 | 12 Rh at 2.69–2.72 Å |
| Rh11 | 1 | 12 Rh at 2.69–2.72 Å |
| Rh12 | 2 | 4 Ge at 2.63–2.66 Å; 8 Rh at 2.69–2.72 Å |
| Rh13 | 2 | 12 Rh at 2.69–2.72 Å |
| Rh14 | 1 | 12 Rh at 2.69–2.72 Å |
| Rh15 | 2 | 10 Rh at 2.67–2.72 Å; 2 Ge at 2.71 Å |
| Rh16 | 1 | 12 Rh at 2.66–2.72 Å |
| Rh17 | 1 | 8 Rh at 2.66–2.68 Å; 4 Ge at 2.72 Å |
| Rh18 | 1 | 12 Rh at 2.69–2.72 Å |
| Rh19 | 1 | 8 Rh at 2.67–2.70 Å; 4 Ge at 2.72 Å |
| Rh20 | 1 | 12 Rh at 2.69–2.72 Å |
| Rh21 | 1 | 12 Rh at 2.68–2.72 Å |
| Rh22 | 1 | 12 Rh at 2.69–2.72 Å |
| Rh23 | 1 | 12 Rh at 2.65–2.72 Å |
| Au1 | 2 | 12 Au at 2.72–2.98 Å |
| Au2 | 1 | 8 Au at 2.72–2.93 Å; 4 Rh at 2.83 Å |
| Au3 | 1 | 12 Au at 2.72–2.94 Å |
| Au4 | 1 | 12 Au at 2.72–2.97 Å |
| Au5 | 2 | 12 Au at 2.72–2.94 Å |
| Au6 | 2 | 8 Au at 2.72–2.97 Å; 2 Rh at 2.82 Å; 2 Ge at 3.05 Å |
| Au7 | 1 | 8 Au at 2.72–2.93 Å; 4 Rh at 2.84 Å |
| Au8 | 1 | 12 Au at 2.72–2.94 Å |
| Au9 | 1 | 12 Au at 2.72–2.98 Å |

The ground state in r²SCAN, on a 9×9×1 mesh, where the Fermi level is at 9.9072 eV. Its core levels, by atom, are:

```
       N       E                     dE             d eps       ncg     rms          rms(c)
DAV:   5    -0.140121258396E+04    0.98236E-05   -0.21294E-05 14340   0.268E-02
   1 F= -.14012126E+04 E0= -.14011150E+04  d E =-.195185E+00

the core state eigenenergies are
   1-  1s -11014.9370  2s  -1380.2631  2p  -1208.5364  3s   -163.7593  3p   -110.0983
       3d    -21.6751
   2-  1s -11014.9016  2s  -1380.2267  2p  -1208.4984  3s   -163.7721  3p   -110.1119
       3d    -21.6915
   3-  1s -11014.9054  2s  -1380.2192  2p  -1208.4927  3s   -163.7348  3p   -110.0731
       3d    -21.6461
   4-  1s -11014.8382  2s  -1380.1634  2p  -1208.4352  3s   -163.7063  3p   -110.0460
       3d    -21.6255
   5-  1s -23125.4076  2s  -3363.5800  2p  -3018.7891  3s   -600.0282  3p   -485.4038
       3d   -301.9941
   6-  1s -23124.9910  2s  -3363.1149  2p  -3018.3268  3s   -599.5579  3p   -484.9332
       3d   -301.5216
   7-  1s -23125.4040  2s  -3363.5814  2p  -3018.7906  3s   -600.0207  3p   -485.3964
       3d   -301.9879
   8-  1s -23125.4038  2s  -3363.5943  2p  -3018.8022  3s   -600.0440  3p   -485.4197
       3d   -302.0108
   9-  1s -23125.3776  2s  -3363.5657  2p  -3018.7736  3s   -600.0183  3p   -485.3940
       3d   -301.9847
  10-  1s -23125.7783  2s  -3363.9920  2p  -3019.1999  3s   -600.4186  3p   -485.7946
       3d   -302.3892
  11-  1s -23125.8043  2s  -3364.0201  2p  -3019.2279  3s   -600.4456  3p   -485.8216
       3d   -302.4164
  12-  1s -23125.8265  2s  -3364.0437  2p  -3019.2515  3s   -600.4692  3p   -485.8453
       3d   -302.4401
  13-  1s -23125.7753  2s  -3363.9897  2p  -3019.1975  3s   -600.4174  3p   -485.7935
       3d   -302.3879
  14-  1s -23125.7744  2s  -3363.9888  2p  -3019.1967  3s   -600.4161  3p   -485.7922
       3d   -302.3867
  15-  1s -23125.8896  2s  -3364.1095  2p  -3019.3172  3s   -600.5321  3p   -485.9082
       3d   -302.5035
  16-  1s -23125.3794  2s  -3363.5702  2p  -3018.7782  3s   -600.0197  3p   -485.3954
       3d   -301.9866
  17-  1s -23125.8028  2s  -3364.0187  2p  -3019.2265  3s   -600.4450  3p   -485.8210
       3d   -302.4157
  18-  1s -23125.7529  2s  -3363.9664  2p  -3019.1743  3s   -600.3951  3p   -485.7711
       3d   -302.3655
  19-  1s -23125.5449  2s  -3363.7402  2p  -3018.9485  3s   -600.1779  3p   -485.5538
       3d   -302.1463
  20-  1s -23125.8797  2s  -3364.1018  2p  -3019.3093  3s   -600.5272  3p   -485.9033
       3d   -302.4984
  21-  1s -23125.4076  2s  -3363.5800  2p  -3018.7891  3s   -600.0282  3p   -485.4038
       3d   -301.9941
  22-  1s -23125.5280  2s  -3363.7235  2p  -3018.9313  3s   -600.1719  3p   -485.5477
       3d   -302.1391
  23-  1s -23125.4040  2s  -3363.5814  2p  -3018.7906  3s   -600.0207  3p   -485.3964
       3d   -301.9879
  24-  1s -23125.4038  2s  -3363.5943  2p  -3018.8022  3s   -600.0440  3p   -485.4197
       3d   -302.0108
  25-  1s -23125.7783  2s  -3363.9920  2p  -3019.1999  3s   -600.4186  3p   -485.7946
       3d   -302.3892
  26-  1s -23125.8043  2s  -3364.0198  2p  -3019.2277  3s   -600.4455  3p   -485.8215
       3d   -302.4162
  27-  1s -23125.8265  2s  -3364.0437  2p  -3019.2515  3s   -600.4692  3p   -485.8453
       3d   -302.4401
  28-  1s -23125.2702  2s  -3363.4541  2p  -3018.6624  3s   -599.9054  3p   -485.2811
       3d   -301.8717
  29-  1s -23125.7766  2s  -3363.9909  2p  -3019.1988  3s   -600.4186  3p   -485.7946
       3d   -302.3891
  30-  1s -23125.7744  2s  -3363.9888  2p  -3019.1967  3s   -600.4161  3p   -485.7922
       3d   -302.3867
  31-  1s -23125.6690  2s  -3363.8803  2p  -3019.0882  3s   -600.3111  3p   -485.6871
       3d   -302.2811
  32-  1s -23125.3794  2s  -3363.5702  2p  -3018.7782  3s   -600.0197  3p   -485.3954
       3d   -301.9866
  33-  1s -23125.8028  2s  -3364.0187  2p  -3019.2265  3s   -600.4450  3p   -485.8210
       3d   -302.4157
  34-  1s -23125.7976  2s  -3364.0129  2p  -3019.2207  3s   -600.4396  3p   -485.8156
       3d   -302.4102
  35-  1s -23125.5449  2s  -3363.7402  2p  -3018.9485  3s   -600.1779  3p   -485.5538
       3d   -302.1463
  36-  1s -23125.8820  2s  -3364.1042  2p  -3019.3117  3s   -600.5294  3p   -485.9055
       3d   -302.5006
  37-  1s -80950.6466  2s -14316.7091  2p -12383.5243  3s  -3390.6195  3p  -2828.3217
       3d  -2229.5699  4s   -739.0841  4p   -553.6564  4d   -330.7675  4f    -83.0136
  38-  1s -80950.6213  2s -14316.6967  2p -12383.5118  3s  -3390.6046  3p  -2828.3067
       3d  -2229.5561  4s   -739.0649  4p   -553.6372  4d   -330.7486  4f    -82.9939
  39-  1s -80950.6321  2s -14316.6945  2p -12383.5097  3s  -3390.6053  3p  -2828.3074
       3d  -2229.5556  4s   -739.0705  4p   -553.6428  4d   -330.7540  4f    -83.0002
  40-  1s -80950.5114  2s -14316.5733  2p -12383.3885  3s  -3390.4858  3p  -2828.1880
       3d  -2229.4358  4s   -738.9540  4p   -553.5267  4d   -330.6381  4f    -82.8848
  41-  1s -80950.6146  2s -14316.6773  2p -12383.4925  3s  -3390.5878  3p  -2828.2899
       3d  -2229.5381  4s   -739.0524  4p   -553.6247  4d   -330.7358  4f    -82.9819
  42-  1s -80950.6820  2s -14316.7513  2p -12383.5665  3s  -3390.6592  3p  -2828.3613
       3d  -2229.6103  4s   -739.1200  4p   -553.6921  4d   -330.8033  4f    -83.0486
  43-  1s -80950.6466  2s -14316.7091  2p -12383.5243  3s  -3390.6195  3p  -2828.3217
       3d  -2229.5699  4s   -739.0841  4p   -553.6564  4d   -330.7675  4f    -83.0136
  44-  1s -80950.6124  2s -14316.6878  2p -12383.5029  3s  -3390.5958  3p  -2828.2979
       3d  -2229.5473  4s   -739.0565  4p   -553.6288  4d   -330.7402  4f    -82.9856
  45-  1s -80950.6820  2s -14316.7513  2p -12383.5665  3s  -3390.6592  3p  -2828.3613
       3d  -2229.6103  4s   -739.1200  4p   -553.6921  4d   -330.8033  4f    -83.0486
  46-  1s -80950.6697  2s -14316.7325  2p -12383.5477  3s  -3390.6427  3p  -2828.3448
       3d  -2229.5931  4s   -739.1068  4p   -553.6790  4d   -330.7901  4f    -83.0361
  47-  1s -80950.7783  2s -14316.8424  2p -12383.6577  3s  -3390.7499  3p  -2828.4520
       3d  -2229.7009  4s   -739.2096  4p   -553.7815  4d   -330.8922  4f    -83.1374
  48-  1s -80950.6146  2s -14316.6773  2p -12383.4925  3s  -3390.5878  3p  -2828.2899
       3d  -2229.5381  4s   -739.0524  4p   -553.6247  4d   -330.7358  4f    -82.9819
```

The ground state in LAK, on a 9×9×1 mesh, where the Fermi level is at 10.2486 eV. Its core levels, by atom, are:

```
       N       E                     dE             d eps       ncg     rms          rms(c)
DAV:   5     0.146126918803E+04    0.94334E-05   -0.13698E-05 12050   0.260E-02
   1 F= 0.14612692E+04 E0= 0.14613680E+04  d E =-.197537E+00

the core state eigenenergies are
   1-  1s -11027.5747  2s  -1386.3589  2p  -1215.3912  3s   -166.5482  3p   -112.5509
       3d    -23.2369
   2-  1s -11027.5142  2s  -1386.2945  2p  -1215.3254  3s   -166.5247  3p   -112.5270
       3d    -23.2112
   3-  1s -11027.5346  2s  -1386.3030  2p  -1215.3357  3s   -166.5011  3p   -112.5018
       3d    -23.1793
   4-  1s -11027.4529  2s  -1386.2327  2p  -1215.2638  3s   -166.4595  3p   -112.4615
       3d    -23.1451
   5-  1s -23145.3698  2s  -3374.2654  2p  -3030.5047  3s   -604.2314  3p   -489.5646
       3d   -306.2333
   6-  1s -23144.9789  2s  -3373.8258  2p  -3030.0670  3s   -603.7825  3p   -489.1152
       3d   -305.7831
   7-  1s -23145.3200  2s  -3374.2142  2p  -3030.4539  3s   -604.1744  3p   -489.5076
       3d   -306.1768
   8-  1s -23145.4202  2s  -3374.3357  2p  -3030.5743  3s   -604.3044  3p   -489.6376
       3d   -306.3068
   9-  1s -23145.3843  2s  -3374.2943  2p  -3030.5329  3s   -604.2660  3p   -489.5992
       3d   -306.2677
  10-  1s -23145.7026  2s  -3374.6333  2p  -3030.8725  3s   -604.5845  3p   -489.9180
       3d   -306.5892
  11-  1s -23145.7269  2s  -3374.6599  2p  -3030.8990  3s   -604.6115  3p   -489.9450
       3d   -306.6162
  12-  1s -23145.7539  2s  -3374.6879  2p  -3030.9270  3s   -604.6385  3p   -489.9720
       3d   -306.6434
  13-  1s -23145.7028  2s  -3374.6343  2p  -3030.8734  3s   -604.5867  3p   -489.9202
       3d   -306.5913
  14-  1s -23145.7007  2s  -3374.6319  2p  -3030.8710  3s   -604.5838  3p   -489.9173
       3d   -306.5885
  15-  1s -23145.8068  2s  -3374.7438  2p  -3030.9829  3s   -604.6929  3p   -490.0264
       3d   -306.6980
  16-  1s -23145.4030  2s  -3374.3172  2p  -3030.5559  3s   -604.2841  3p   -489.6174
       3d   -306.2866
  17-  1s -23145.7315  2s  -3374.6645  2p  -3030.9036  3s   -604.6161  3p   -489.9496
       3d   -306.6208
  18-  1s -23145.6805  2s  -3374.6106  2p  -3030.8498  3s   -604.5630  3p   -489.8965
       3d   -306.5676
  19-  1s -23145.4958  2s  -3374.4103  2p  -3030.6495  3s   -604.3689  3p   -489.7022
       3d   -306.3723
  20-  1s -23145.8007  2s  -3374.7395  2p  -3030.9785  3s   -604.6906  3p   -490.0241
       3d   -306.6956
  21-  1s -23145.3698  2s  -3374.2654  2p  -3030.5047  3s   -604.2314  3p   -489.5646
       3d   -306.2333
  22-  1s -23145.5415  2s  -3374.4599  2p  -3030.6985  3s   -604.4290  3p   -489.7622
       3d   -306.4312
  23-  1s -23145.3200  2s  -3374.2142  2p  -3030.4539  3s   -604.1744  3p   -489.5076
       3d   -306.1768
  24-  1s -23145.4202  2s  -3374.3357  2p  -3030.5743  3s   -604.3044  3p   -489.6376
       3d   -306.3068
  25-  1s -23145.7026  2s  -3374.6333  2p  -3030.8725  3s   -604.5845  3p   -489.9180
       3d   -306.5892
  26-  1s -23145.7298  2s  -3374.6628  2p  -3030.9019  3s   -604.6144  3p   -489.9479
       3d   -306.6192
  27-  1s -23145.7539  2s  -3374.6879  2p  -3030.9270  3s   -604.6385  3p   -489.9720
       3d   -306.6434
  28-  1s -23145.2755  2s  -3374.1808  2p  -3030.4196  3s   -604.1506  3p   -489.4838
       3d   -306.1524
  29-  1s -23145.6989  2s  -3374.6302  2p  -3030.8693  3s   -604.5827  3p   -489.9162
       3d   -306.5873
  30-  1s -23145.7007  2s  -3374.6319  2p  -3030.8710  3s   -604.5838  3p   -489.9173
       3d   -306.5885
  31-  1s -23145.5885  2s  -3374.5168  2p  -3030.7558  3s   -604.4725  3p   -489.8059
       3d   -306.4766
  32-  1s -23145.4030  2s  -3374.3172  2p  -3030.5559  3s   -604.2841  3p   -489.6174
       3d   -306.2866
  33-  1s -23145.7315  2s  -3374.6645  2p  -3030.9036  3s   -604.6161  3p   -489.9496
       3d   -306.6208
  34-  1s -23145.7280  2s  -3374.6600  2p  -3030.8992  3s   -604.6105  3p   -489.9440
       3d   -306.6153
  35-  1s -23145.4958  2s  -3374.4103  2p  -3030.6495  3s   -604.3689  3p   -489.7022
       3d   -306.3723
  36-  1s -23145.8066  2s  -3374.7457  2p  -3030.9846  3s   -604.6964  3p   -490.0300
       3d   -306.7015
  37-  1s -80984.4418  2s -14337.9666  2p -12406.8640  3s  -3399.9923  3p  -2838.2418
       3d  -2240.8122  4s   -743.4167  4p   -557.9314  4d   -335.0865  4f    -86.6925
  38-  1s -80984.3839  2s -14337.9222  2p -12406.8194  3s  -3399.9442  3p  -2838.1935
       3d  -2240.7653  4s   -743.3632  4p   -557.8782  4d   -335.0338  4f    -86.6386
  39-  1s -80984.4294  2s -14337.9541  2p -12406.8515  3s  -3399.9801  3p  -2838.2296
       3d  -2240.8000  4s   -743.4051  4p   -557.9199  4d   -335.0750  4f    -86.6812
  40-  1s -80984.3088  2s -14337.8330  2p -12406.7304  3s  -3399.8604  3p  -2838.1099
       3d  -2240.6800  4s   -743.2877  4p   -557.8027  4d   -334.9580  4f    -86.5645
  41-  1s -80984.4094  2s -14337.9345  2p -12406.8319  3s  -3399.9601  3p  -2838.2095
       3d  -2240.7800  4s   -743.3844  4p   -557.8991  4d   -335.0542  4f    -86.6602
  42-  1s -80984.4415  2s -14337.9726  2p -12406.8700  3s  -3399.9950  3p  -2838.2444
       3d  -2240.8157  4s   -743.4147  4p   -557.9294  4d   -335.0846  4f    -86.6895
  43-  1s -80984.4418  2s -14337.9666  2p -12406.8640  3s  -3399.9923  3p  -2838.2418
       3d  -2240.8122  4s   -743.4167  4p   -557.9314  4d   -335.0865  4f    -86.6925
  44-  1s -80984.3764  2s -14337.9147  2p -12406.8120  3s  -3399.9368  3p  -2838.1862
       3d  -2240.7579  4s   -743.3561  4p   -557.8711  4d   -335.0268  4f    -86.6316
  45-  1s -80984.4415  2s -14337.9726  2p -12406.8700  3s  -3399.9950  3p  -2838.2444
       3d  -2240.8157  4s   -743.4147  4p   -557.9294  4d   -335.0846  4f    -86.6895
  46-  1s -80984.4630  2s -14337.9879  2p -12406.8853  3s  -3400.0135  3p  -2838.2629
       3d  -2240.8334  4s   -743.4376  4p   -557.9523  4d   -335.1074  4f    -86.7134
  47-  1s -80984.5608  2s -14338.0869  2p -12406.9844  3s  -3400.1097  3p  -2838.3591
       3d  -2240.9302  4s   -743.5294  4p   -558.0437  4d   -335.1985  4f    -86.8037
  48-  1s -80984.4094  2s -14337.9345  2p -12406.8319  3s  -3399.9601  3p  -2838.2095
       3d  -2240.7800  4s   -743.3844  4p   -557.8991  4d   -335.0542  4f    -86.6602
```

A level's depth is the Fermi level less its own energy:

| Site | Shell | Depth in r²SCAN (eV) | Depth in LAK (eV) |
| --- | --- | --- | --- |
| Ge1 | 3d | 31.582 | 33.486 |
| Ge2 | 3d | 31.599 | 33.460 |
| Ge3 | 3d | 31.553 | 33.428 |
| Ge4 | 3d | 31.533 | 33.394 |
| Rh1 | 3d | 311.901 | 316.482 |
| Rh2 | 3d | 311.429 | 316.032 |
| Rh3 | 3d | 311.895 | 316.425 |
| Rh4 | 3d | 311.918 | 316.555 |
| Rh5 | 3d | 311.892 | 316.516 |
| Rh6 | 3d | 312.296 | 316.838 |
| Rh7 | 3d | 312.324 | 316.865 |
| Rh8 | 3d | 312.347 | 316.892 |
| Rh9 | 3d | 312.295 | 316.840 |
| Rh10 | 3d | 312.294 | 316.837 |
| Rh11 | 3d | 312.411 | 316.947 |
| Rh12 | 3d | 311.894 | 316.535 |
| Rh13 | 3d | 312.323 | 316.869 |
| Rh14 | 3d | 312.273 | 316.816 |
| Rh15 | 3d | 312.054 | 316.621 |
| Rh16 | 3d | 312.406 | 316.944 |
| Rh17 | 3d | 312.046 | 316.680 |
| Rh18 | 3d | 312.323 | 316.868 |
| Rh19 | 3d | 311.779 | 316.401 |
| Rh20 | 3d | 312.296 | 316.836 |
| Rh21 | 3d | 312.188 | 316.725 |
| Rh22 | 3d | 312.317 | 316.864 |
| Rh23 | 3d | 312.408 | 316.950 |
| Au1 | 4f | 92.921 | 96.941 |
| Au2 | 4f | 92.901 | 96.887 |
| Au3 | 4f | 92.907 | 96.930 |
| Au4 | 4f | 92.792 | 96.813 |
| Au5 | 4f | 92.889 | 96.909 |
| Au6 | 4f | 92.956 | 96.938 |
| Au7 | 4f | 92.893 | 96.880 |
| Au8 | 4f | 92.943 | 96.962 |
| Au9 | 4f | 93.045 | 97.052 |

## Rh, a competing phase

Within 0.02 Å its space group is Fm-3m, and its cell of 1 atom has these vectors in Å, which fix x, y and z: a₁ = (0.0000, 1.8942, 1.8942); a₂ = (1.8942, 0.0000, 1.8942); a₃ = (1.8942, 1.8942, 0.0000). Each atom's number in VASP's tables for this cell (a supercell has its own), its site and its fractional coordinates are:

```
  1 Rh1   0.00000 0.00000 0.00000
```

| Site | Atoms in the cell | Neighbours (within 1.2 times either atom's nearest, as they are or scaled by covalent radii, with no atom but hydrogen between; a cation among anions lists only those) |
| --- | --- | --- |
| Rh1 | 1 | 12 Rh at 2.68 Å |

The ground state in r²SCAN, on a 15×15×15 mesh, where the Fermi level is at 10.8950 eV. Its core levels, by atom, are:

```
       N       E                     dE             d eps       ncg     rms          rms(c)
DAV:   7    -0.232776259239E+02   -0.90909E-08   -0.79926E-08  4216   0.508E-03
   1 F= -.23277626E+02 E0= -.23274541E+02  d E =-.617081E-02

the core state eigenenergies are
   1-  1s -23124.8603  2s  -3363.0857  2p  -3018.2927  3s   -599.5194  3p   -484.8955
       3d   -301.4899
```

The ground state in LAK, on a 15×15×15 mesh, where the Fermi level is at 11.1974 eV. Its core levels, by atom, are:

```
       N       E                     dE             d eps       ncg     rms          rms(c)
DAV:   9     0.229754809528E+02    0.80908E-07   -0.16605E-08  2560   0.211E-03
   1 F= 0.22975481E+02 E0= 0.22978674E+02  d E =-.638683E-02

the core state eigenenergies are
   1-  1s -23144.8296  2s  -3373.7726  2p  -3030.0109  3s   -603.7322  3p   -489.0657
       3d   -305.7366
```

A level's depth is the Fermi level less its own energy:

| Site | Shell | Depth in r²SCAN (eV) | Depth in LAK (eV) |
| --- | --- | --- | --- |
| Rh1 | 3d | 312.385 | 316.934 |

## GeRh2, a competing phase

Within 0.02 Å its space group is Pnma, and its cell of 12 atoms has these vectors in Å, which fix x, y and z: a₁ = (0.0000, -4.0050, 0.0000); a₂ = (-5.4536, 0.0000, 0.0000); a₃ = (0.0000, 0.0000, -7.5775). Each atom's number in VASP's tables for this cell (a supercell has its own), its site and its fractional coordinates are:

```
  1 Ge1   0.25000 0.71247 0.39653
  2 Ge1   0.75000 0.28753 0.60347
  3 Ge1   0.25000 0.21247 0.10347
  4 Ge1   0.75000 0.78753 0.89653
  5 Rh1   0.25000 0.02872 0.79552
  6 Rh1   0.75000 0.97128 0.20448
  7 Rh1   0.25000 0.52872 0.70448
  8 Rh1   0.75000 0.47128 0.29552
  9 Rh2   0.25000 0.16245 0.42988
 10 Rh2   0.75000 0.83755 0.57012
 11 Rh2   0.25000 0.66245 0.07012
 12 Rh2   0.75000 0.33755 0.92988
```

| Site | Atoms in the cell | Neighbours (within 1.2 times either atom's nearest, as they are or scaled by covalent radii, with no atom but hydrogen between; a cation among anions lists only those) |
| --- | --- | --- |
| Ge1 | 4 | 9 Rh at 2.47–2.85 Å |
| Rh1 | 4 | 5 Ge at 2.52–2.85 Å; 8 Rh at 2.81–2.88 Å |
| Rh2 | 4 | 4 Ge at 2.47–2.49 Å; 8 Rh at 2.81–2.88 Å |

The ground state in r²SCAN, on a 8×6×5 mesh, where the Fermi level is at 9.6521 eV. Its core levels, by atom, are:

```
       N       E                     dE             d eps       ncg     rms          rms(c)
DAV:   8    -0.247299741232E+03   -0.23247E-05   -0.83479E-06  8864   0.299E-02
   1 F= -.24729974E+03 E0= -.24727660E+03  d E =-.462746E-01

the core state eigenenergies are
   1-  1s -11014.5212  2s  -1379.9040  2p  -1208.1662  3s   -163.6148  3p   -109.9619
       3d    -21.5750
   2-  1s -11014.5212  2s  -1379.9040  2p  -1208.1662  3s   -163.6148  3p   -109.9619
       3d    -21.5750
   3-  1s -11014.5212  2s  -1379.9040  2p  -1208.1662  3s   -163.6148  3p   -109.9619
       3d    -21.5750
   4-  1s -11014.5212  2s  -1379.9040  2p  -1208.1662  3s   -163.6148  3p   -109.9619
       3d    -21.5750
   5-  1s -23125.5518  2s  -3363.7049  2p  -3018.9150  3s   -600.1498  3p   -485.5253
       3d   -302.1150
   6-  1s -23125.5518  2s  -3363.7049  2p  -3018.9150  3s   -600.1498  3p   -485.5253
       3d   -302.1150
   7-  1s -23125.5518  2s  -3363.7049  2p  -3018.9150  3s   -600.1498  3p   -485.5253
       3d   -302.1150
   8-  1s -23125.5518  2s  -3363.7049  2p  -3018.9150  3s   -600.1498  3p   -485.5253
       3d   -302.1150
   9-  1s -23125.5802  2s  -3363.7519  2p  -3018.9607  3s   -600.2057  3p   -485.5812
       3d   -302.1710
  10-  1s -23125.5802  2s  -3363.7519  2p  -3018.9607  3s   -600.2057  3p   -485.5812
       3d   -302.1710
  11-  1s -23125.5802  2s  -3363.7519  2p  -3018.9607  3s   -600.2057  3p   -485.5812
       3d   -302.1710
  12-  1s -23125.5802  2s  -3363.7519  2p  -3018.9607  3s   -600.2057  3p   -485.5812
       3d   -302.1710
```

The ground state in LAK, on a 8×6×5 mesh, where the Fermi level is at 9.9372 eV. Its core levels, by atom, are:

```
       N       E                     dE             d eps       ncg     rms          rms(c)
DAV:  11     0.227963330385E+03    0.21469E-05   -0.73886E-06  8504   0.136E-02
   1 F= 0.22796333E+03 E0= 0.22798562E+03  d E =-.445831E-01

the core state eigenenergies are
   1-  1s -11027.2625  2s  -1386.0943  2p  -1215.1162  3s   -166.4824  3p   -112.4907
       3d    -23.2008
   2-  1s -11027.2625  2s  -1386.0943  2p  -1215.1162  3s   -166.4824  3p   -112.4907
       3d    -23.2008
   3-  1s -11027.2625  2s  -1386.0943  2p  -1215.1162  3s   -166.4824  3p   -112.4907
       3d    -23.2008
   4-  1s -11027.2625  2s  -1386.0943  2p  -1215.1162  3s   -166.4824  3p   -112.4907
       3d    -23.2008
   5-  1s -23145.5994  2s  -3374.4792  2p  -3030.7193  3s   -604.4384  3p   -489.7714
       3d   -306.4404
   6-  1s -23145.5994  2s  -3374.4792  2p  -3030.7193  3s   -604.4384  3p   -489.7714
       3d   -306.4404
   7-  1s -23145.5994  2s  -3374.4792  2p  -3030.7193  3s   -604.4384  3p   -489.7714
       3d   -306.4404
   8-  1s -23145.5994  2s  -3374.4792  2p  -3030.7193  3s   -604.4384  3p   -489.7714
       3d   -306.4404
   9-  1s -23145.6563  2s  -3374.5576  2p  -3030.7965  3s   -604.5257  3p   -489.8589
       3d   -306.5278
  10-  1s -23145.6563  2s  -3374.5576  2p  -3030.7965  3s   -604.5257  3p   -489.8589
       3d   -306.5278
  11-  1s -23145.6563  2s  -3374.5576  2p  -3030.7965  3s   -604.5257  3p   -489.8589
       3d   -306.5278
  12-  1s -23145.6563  2s  -3374.5576  2p  -3030.7965  3s   -604.5257  3p   -489.8589
       3d   -306.5278
```

A level's depth is the Fermi level less its own energy:

| Site | Shell | Depth in r²SCAN (eV) | Depth in LAK (eV) |
| --- | --- | --- | --- |
| Ge1 | 3d | 31.227 | 33.138 |
| Rh1 | 3d | 311.767 | 316.378 |
| Rh2 | 3d | 311.823 | 316.465 |

## Au, a competing phase

Within 0.02 Å its space group is Fm-3m, and its cell of 1 atom has these vectors in Å, which fix x, y and z: a₁ = (0.0000, 2.0506, 2.0506); a₂ = (2.0506, 0.0000, 2.0506); a₃ = (2.0506, 2.0506, 0.0000). Each atom's number in VASP's tables for this cell (a supercell has its own), its site and its fractional coordinates are:

```
  1 Au1   0.00000 0.00000 0.00000
```

| Site | Atoms in the cell | Neighbours (within 1.2 times either atom's nearest, as they are or scaled by covalent radii, with no atom but hydrogen between; a cation among anions lists only those) |
| --- | --- | --- |
| Au1 | 1 | 12 Au at 2.90 Å |

The ground state in r²SCAN, on a 14×14×14 mesh, where the Fermi level is at 8.4001 eV. Its core levels, by atom, are:

```
       N       E                     dE             d eps       ncg     rms          rms(c)
DAV:   7    -0.498836673713E+02   -0.72588E-07   -0.11569E-08  2491   0.255E-03
   1 F= -.49883667E+02 E0= -.49883067E+02  d E =-.120068E-02

the core state eigenenergies are
   1-  1s -80951.9457  2s -14317.9967  2p -12384.8125  3s  -3391.8987  3p  -2829.6008
       3d  -2230.8497  4s   -740.3499  4p   -554.9206  4d   -332.0299  4f    -84.2736
```

The ground state in LAK, on a 14×14×14 mesh, where the Fermi level is at 8.8691 eV. Its core levels, by atom, are:

```
       N       E                     dE             d eps       ncg     rms          rms(c)
DAV:   7     0.565371076926E+02    0.10744E-06   -0.29799E-07  4301   0.188E-02
   1 F= 0.56537108E+02 E0= 0.56537924E+02  d E =-.163299E-02

the core state eigenenergies are
   1-  1s -80985.6198  2s -14339.1326  2p -12408.0307  3s  -3401.1498  3p  -2839.3991
       3d  -2241.9704  4s   -744.5604  4p   -559.0732  4d   -336.2264  4f    -87.8300
```

A level's depth is the Fermi level less its own energy:

| Site | Shell | Depth in r²SCAN (eV) | Depth in LAK (eV) |
| --- | --- | --- | --- |
| Au1 | 4f | 92.674 | 96.699 |

## Shifts

A shift is a site's depth less the mean of that element's depths in the reference, weighted by atoms.

| Line | Phase | Site | Atoms | Reference | That shell's level, without the hole (eV) |
| --- | --- | --- | --- | --- | --- |
| Ge 3d | S1 | Ge1 | 1 | GeRh2 | +0.36 ± 0.01 |
| Ge 3d | S1 | Ge2 | 1 | GeRh2 | +0.37 ± 0.05 |
| Ge 3d | S1 | Ge3 | 1 | GeRh2 | +0.33 ± 0.04 |
| Ge 3d | S1 | Ge4 | 1 | GeRh2 | +0.31 ± 0.05 |
| Ge 3d | GeRh2 | Ge1 | 4 | GeRh2 | the reference |
| Rh 3d | S1 | Rh1 | 2 | Rh | -0.48 ± 0.03 |
| Rh 3d | S1 | Rh2 | 1 | Rh | -0.96 ± 0.05 |
| Rh 3d | S1 | Rh3 | 2 | Rh | -0.49 ± 0.02 |
| Rh 3d | S1 | Rh4 | 2 | Rh | -0.47 ± 0.09 |
| Rh 3d | S1 | Rh5 | 1 | Rh | -0.49 ± 0.08 |
| Rh 3d | S1 | Rh6 | 2 | Rh | -0.09 ± 0.01 |
| Rh 3d | S1 | Rh7 | 1 | Rh | -0.06 ± 0.01 |
| Rh 3d | S1 | Rh8 | 2 | Rh | -0.04 ± <0.01 |
| Rh 3d | S1 | Rh9 | 1 | Rh | -0.09 ± <0.01 |
| Rh 3d | S1 | Rh10 | 2 | Rh | -0.09 ± 0.01 |
| Rh 3d | S1 | Rh11 | 1 | Rh | +0.03 ± 0.01 |
| Rh 3d | S1 | Rh12 | 2 | Rh | -0.49 ± 0.09 |
| Rh 3d | S1 | Rh13 | 2 | Rh | -0.06 ± <0.01 |
| Rh 3d | S1 | Rh14 | 1 | Rh | -0.11 ± 0.01 |
| Rh 3d | S1 | Rh15 | 2 | Rh | -0.33 ± 0.02 |
| Rh 3d | S1 | Rh16 | 1 | Rh | +0.02 ± 0.01 |
| Rh 3d | S1 | Rh17 | 1 | Rh | -0.34 ± 0.08 |
| Rh 3d | S1 | Rh18 | 1 | Rh | -0.06 ± <0.01 |
| Rh 3d | S1 | Rh19 | 1 | Rh | -0.61 ± 0.07 |
| Rh 3d | S1 | Rh20 | 1 | Rh | -0.09 ± 0.01 |
| Rh 3d | S1 | Rh21 | 1 | Rh | -0.20 ± 0.01 |
| Rh 3d | S1 | Rh22 | 1 | Rh | -0.07 ± <0.01 |
| Rh 3d | S1 | Rh23 | 1 | Rh | +0.02 ± 0.01 |
| Rh 3d | Rh | Rh1 | 1 | Rh | the reference |
| Rh 3d | GeRh2 | Rh1 | 4 | Rh | -0.62 ± 0.06 |
| Rh 3d | GeRh2 | Rh2 | 4 | Rh | -0.56 ± 0.09 |
| Au 4f | S1 | Au1 | 2 | Au | +0.25 ± 0.01 |
| Au 4f | S1 | Au2 | 1 | Au | +0.23 ± 0.04 |
| Au 4f | S1 | Au3 | 1 | Au | +0.23 ± <0.01 |
| Au 4f | S1 | Au4 | 1 | Au | +0.12 ± <0.01 |
| Au 4f | S1 | Au5 | 2 | Au | +0.22 ± 0.01 |
| Au 4f | S1 | Au6 | 2 | Au | +0.28 ± 0.04 |
| Au 4f | S1 | Au7 | 1 | Au | +0.22 ± 0.04 |
| Au 4f | S1 | Au8 | 1 | Au | +0.27 ± 0.01 |
| Au 4f | S1 | Au9 | 1 | Au | +0.37 ± 0.02 |
| Au 4f | Au | Au1 | 1 | Au | the reference |

## Wall times

Each is the whole time from the start to the converged result. Like runs can differ several times over from one machine to another.

```
VASP, r²SCAN, core levels, GeRh8Au3 (S1), 48 atoms, 500 eV, 9×9×1 k-points: 141.7 min on 60 virtual CPU cores (AMD EPYC)
VASP, LAK, core levels, GeRh8Au3 (S1), 48 atoms, 500 eV, 9×9×1 k-points: 165.8 min on 60 virtual CPU cores (AMD EPYC)
VASP, r²SCAN, core levels, Rh, 1 atoms, 500 eV, 15×15×15 k-points: 0.13 min on 16 virtual CPU cores (AMD EPYC)
VASP, LAK, core levels, Rh, 1 atoms, 500 eV, 15×15×15 k-points: 0.12 min on 16 virtual CPU cores (AMD EPYC)
VASP, r²SCAN, core levels, GeRh2, 12 atoms, 500 eV, 8×6×5 k-points: 1.2 min on 16 virtual CPU cores (AMD EPYC)
VASP, LAK, core levels, GeRh2, 12 atoms, 500 eV, 8×6×5 k-points: 1.6 min on 16 virtual CPU cores (AMD EPYC)
VASP, r²SCAN, core levels, Au, 1 atoms, 500 eV, 14×14×14 k-points: 0.42 min on 16 virtual CPU cores (AMD EPYC)
VASP, LAK, core levels, Au, 1 atoms, 500 eV, 14×14×14 k-points: 0.22 min on 16 virtual CPU cores (AMD EPYC)
```
